# A search for the full decomposition for F1-1: Ga2Ir3Pb3O12

Its self-consistent runs, the preliminary ones and those for corrections included. Energies and band edges depend on the cutoff and k-points, and different programs and functionals share no zero
| Program | Functional | Cutoff (eV) | Cell | Å³/atom | k-points | Energy (eV) | Pressure (GPa) | Largest force (eV/Å) |
| --- | --- | --- | --- | --- | --- | --- | --- | --- |
| VASP | r2scan+rvv10 (spin) | 500 | Ga4O6 | 10.505 | 20 | −99.73095 |  | 0.1002 |
| VASP | r2scan+rvv10 | 600 | Ga4O6 | 10.472 | 13 | −99.74657 | 0.013 | 0.0109 |
| VASP | r2scan+rvv10 | 600 | Ga4O6 | 10.472 | 58 | −99.75135 | 0.030 | 0.0109 |
| VASP | r2scan+rvv10 (spin) | 500 | Pb2O2 | 21.230 | 15 | −127.69111 |  | 0.1246 |
| VASP | r2scan+rvv10 | 600 | Pb2O2 | 19.862 | 9 | −127.71699 | 0.053 | 0.0000 |
| VASP | r2scan+rvv10 | 600 | Pb2O2 | 19.862 | 39 | −127.71954 | 0.024 | 0.0107 |
| VASP | r2scan+rvv10 (spin) | 500 | Ir4O13Pb4 | 12.947 | 3 | −532.26070 |  | 0.1254 |
| VASP | r2scan+rvv10 | 600 | Ir4O13Pb4 | 12.829 | 4 | −532.34025 | 0.008 | 0.0114 |
| VASP | r2scan+rvv10 (spin) | 500 | Ir4O13Pb4 | 12.829 | 8 | −532.23381 |  | 0.2208 |
| VASP | r2scan+rvv10 | 500 | Ir4O13Pb4 | 12.829 | 8 | −532.23381 |  | 0.2186 |
| VASP | r2scan+rvv10 (spin) | 500 | Ir4O13Pb4 | 12.829 | 13 | −532.23249 |  | 0.2199 |
| VASP | r2scan+rvv10 | 600 | Ir4O13Pb4 | 12.829 | 16 | −532.28317 | −0.235 | 0.1901 |
| VASP | r2scan+rvv10 | 600 | Ir4O13Pb4 | 12.757 | 16 | −532.30745 | −0.040 | 0.0083 |
| VASP | r2scan+rvv10 (spin) | 500 | Ga1Ir1 | 13.805 | 19 | −64.45636 |  | 0.0000 |
| VASP | r2scan+rvv10 | 600 | Ga1Ir1 | 13.750 | 40 | −64.46448 | 0.041 | 0.0000 |
| VASP | r2scan+rvv10 (spin) | 500 | Ga1Ir1 | 13.750 | 70 | −64.46135 |  | 0.0000 |
| VASP | r2scan+rvv10 | 500 | Ga1Ir1 | 13.750 | 70 | −64.46135 |  | 0.0000 |
| VASP | r2scan+rvv10 | 600 | Ga1Ir1 | 13.750 | 146 | −64.46560 | 0.134 | 0.0000 |
